# Thermal expansion and heat capacity: Cs15Na3Nb2V2AsPO24, polymorph S236

The nominal charges in Cs15Na3Nb2V2AsPO24 are Cs +1, Na +1, Nb +5, V +5, As +5, P +5 and O -2.

Thermal expansion and heat capacity of polymorph S236, from harmonic phonons in the learned potential
| At 300 K | Value | Error bar | The bar covers |
| --- | --- | --- | --- |
| Volume expansion, first order (10⁻⁶/K) | 76.0 | ±7.9 | supercell, mesh and strain; the two theories; the overall force ratio to DFT |
| Volume expansion, quasi-harmonic over volume (10⁻⁶/K) | 83.8 | ±8.4 | the two theories; the fit's range; the overall force ratio to DFT |
| Grüneisen parameter, αBV/Cv | 1.63 | ±0.17 | supercell, mesh and strain; the two theories; the overall force ratio to DFT |
| Cp (J/(K mol of atoms)) | 21.33 | ±0.16 | supercell, mesh and strain; the expansion's bar |
| Vibrational entropy (J/(K mol of atoms)) | 33.24 | ±0.12 | supercell, mesh and strain; the overall force ratio to DFT |
| Static bulk modulus (GPa) | 34.7 | ±0.3 | supercell, mesh and strain; the overall force ratio to DFT |
| Bulk modulus, quasi-harmonic over volume (GPa) | 30.4 | ±0.7 | the fit's range; the overall force ratio to DFT |
| Cp (J/(g K)) | 0.361 | ±0.003 | supercell, mesh and strain; the expansion's bar |
| Debye temperature of the hot limit, from the mean square frequency (K) | 725 | not calculated | nothing |

Linear expansion of S236 at 300 K, to first order (10⁻⁶/K)
| Run | Along a | Along b | Along c | Least principal value | Middle | Greatest |
| --- | --- | --- | --- | --- | --- | --- |
| Main | 23.4 | 23.3 | 29.9 | 19.9 | 26.0 | 30.0 |
| Repeated with other settings | 21.4 | 25.3 | 27.3 | 17.6 | 26.2 | 31.9 |

Against temperature
| T (K) | Volume expansion, first order (10⁻⁶/K) | Volume expansion, quasi-harmonic over volume (10⁻⁶/K) | Cp, first order (J/(g K)) | Bulk modulus, quasi-harmonic over volume (GPa) |
| --- | --- | --- | --- | --- |
| 100 | 63.8 | 66.1 | 0.236 | 33.1 |
| 200 | 73.0 | 77.9 | 0.316 | 31.8 |
| 300 | 76.0 | 83.8 | 0.361 | 30.4 |
| 400 | 77.4 | 88.5 | 0.389 | 29.0 |
| 600 | 78.7 | 96.9 | 0.423 | 26.3 |

Sources of the error bar on the first-order volume expansion of S236, added in quadrature
| Source | Arithmetic | Change (10⁻⁶/K) |
| --- | --- | --- |
| supercell, mesh and strain | 75.76 − 75.96 | −0.20 |
| the two theories | 83.83 − 75.96 | 7.87 |
| the overall force ratio to DFT | 75.96 × (1.01²/1.01 − 1) | 0.76 |

Limits and warnings
No bar covers anharmonicity beyond the quasi-harmonic level or the functional's error. The test against DFT enters only as overall ratios of the forces in a fixed cell, and strains nothing, so the potential's error can be far over these bars, most of all in the bulk modulus. Over all directions, the two runs' linear expansions of S236 differ by up to 7.4 × 10⁻⁶/K, or 73% of the range of the main run's principal values, so the anisotropy isn't resolved.
With the force constants interpolated between the supercell's own wave vectors, S236 has imaginary modes down to 0.05i THz, which are left out of any sum that meets them. They may be artefacts of that interpolation.
In S236 42% of the rms force at 300 K isn't harmonic, so its values at that temperature and above are rough.
No separate long-range electric term is added to the phonons, so the splitting of longitudinal from transverse optical modes is missing at Γ and rough near it.
Values above room temperature assume that the phase survives.

Wall time and hardware
The relaxation and the phonons at rest, under strain and at each volume, with their tests, in the learned potential, for S236 (48 atoms in the cell): 229 s on one H100 and 20 CPU cores, both shared with up to five other calculations.
